# The study of self-trapping for S4: Sr2HSN

Its other runs
| Program | Run | Functional | Cutoff or basis | Atoms | k-mesh | Energy (eV) |
| --- | --- | --- | --- | --- | --- | --- |
| VASP | supercell | pbesol | 420 eV | 50 | one point | −264.89723 |
| VASP | supercell | r2scan+rvv10 | 420 eV | 50 | one point | −573.60363 |
| VASP | neutral supercell distorted for a carrier | pbesol | 420 eV | 50 | one point | −264.60678 |
| VASP | neutral supercell distorted for a carrier | pbesol | 420 eV | 50 | one point | −263.29450 |
| VASP | neutral supercell distorted for a carrier | pbesol | 420 eV | 50 | one point | −264.08067 |
| VASP | neutral supercell distorted for a carrier | r2scan+rvv10 | 420 eV | 50 | one point | −573.28937 |
| VASP | supercell | pbesol | 420 eV | 50 | one point | −264.89640 |
| VASP | neutral supercell distorted for a carrier | pbesol | 420 eV | 50 | one point | −264.74350 |
| VASP | neutral supercell distorted for a carrier | pbesol | 420 eV | 50 | one point | −264.73473 |
| VASP | neutral supercell distorted for a carrier | pbesol | 420 eV | 50 | one point | −264.73151 |
| VASP | neutral supercell distorted for a carrier | pbesol | 420 eV | 50 | one point | −264.73225 |
| VASP | neutral supercell distorted for a carrier | pbesol | 420 eV | 50 | one point | −264.74742 |
| VASP | neutral supercell distorted for a carrier | pbesol | 420 eV | 50 | one point | −264.80707 |
| VASP | neutral supercell distorted for a carrier | pbesol | 420 eV | 50 | one point | −264.77206 |
